# Inelastic neutron scattering: Cs2KZn6H12Au3N6O30, polymorph S22

The nominal charges in Cs2KZn6H12Au3N6O30 are Cs +1, K +1, Zn +2, H +1, Au +1, N +5 and O -2.

Inelastic neutron scattering of polymorph S22: peaks of a powder's coherent one-phonon spectrum at 20 K, from the learned potential's phonons, averaged over Q from 2 to 10 1/Å
A peak is a bin, 1.30 meV wide, that stands over three combined standard errors above the dip between it and any higher one. The search starts after the first bin that lies wholly above 0.1 THz, and at most the ten highest are listed.
| Energy (meV) | THz | S (fm² per meV and atom) | Standard error of S over ten batches of directions |
| --- | --- | --- | --- |
| 4.5 | 1.10 | 0.2683 | ±0.0019 |
| 11.0 | 2.66 | 0.2475 | ±0.0029 |
| 21.4 | 5.17 | 0.0885 | ±0.0008 |
| 24.0 | 5.80 | 0.0422 | ±0.0006 |
| 30.5 | 7.36 | 0.0207 | ±0.0007 |
| 90.1 | 21.78 | 0.0316 | ±0.0002 |
| 101.7 | 24.60 | 0.0562 | ±0.0004 |
| 104.3 | 25.23 | 0.0460 | ±0.0004 |
| 117.3 | 28.36 | 0.0213 | ±0.0002 |
| 131.6 | 31.81 | 0.0310 | ±0.0004 |

Limits and warnings
The bars cover the sampling alone. Incoherent scattering, absorption, scattering by several phonons and the modes' widths are left out, as is which Q and E an instrument can reach.
In S22 48% of the rms force at 300 K isn't harmonic, so its values at that temperature and above are rough.
For H in S22 47% of the rms force isn't harmonic at 100 K, so that element's motion is rough from there.
No separate long-range electric term is added to the phonons, so the splitting of longitudinal from transverse optical modes is missing at Γ and rough near it.
Ordinary hydrogen scatters mostly incoherently, so a measured spectrum would follow its own motion instead.

Wall time and hardware
The phonons, the pair distributions and the neutron spectra together, in the learned potential, for S22 (60 atoms in the cell): 148 s on one H100 and 20 CPU cores, both shared with up to five other calculations.
